# More states and competing phases in DFT: In2Ni3Si3

DFT here is VASP in r²SCAN+rVV10.

Si, as DFT relaxed it:
Fd-3m (origin choice 1); a 5.431, b 5.431, c 5.431, α 90.0, β 90.0, γ 90.0
Si 8a 0.250 0.250 0.250
Si–Si contacts of 2.35 Å.

The relaxation of Si on the coarser k-mesh, printed by the script:
step  energy/eV  volume/Å³  force/(eV/Å)  pressure/GPa  cycles
   1  -17.39534      40.33             0        -0.631       6
   2  -17.39587     40.047             0         0.058       9

VASP's OSZICAR for Si, on the final 11×11×11 k-mesh:
       N       E                     dE             d eps       ncg     rms          rms(c)
DAV:   1    -0.174033457542E+02   -0.17403E+02   -0.31831E-01  3840   0.149E+00    0.244E+00
DAV:   2    -0.174041282621E+02   -0.78251E-03   -0.33758E-03  5040   0.170E-01    0.167E+00
DAV:   3    -0.174040156388E+02    0.11262E-03   -0.13376E-04  3920   0.362E-02    0.394E-01
DAV:   4    -0.174040643577E+02   -0.48719E-04   -0.42120E-06  4768   0.664E-03    0.223E-02
DAV:   5    -0.174040669336E+02   -0.25759E-05   -0.59584E-07  4496   0.213E-03    0.268E-03
DAV:   6    -0.174040669186E+02    0.15028E-07   -0.26370E-08  3360   0.498E-04
   1 F= -.17404067E+02 E0= -.17404067E+02  d E =-.169512E-09

Si2Ni, as DFT relaxed it:
Fm-3m; a 5.375, b 5.375, c 5.375, α 90.0, β 90.0, γ 90.0
Si 8c 0.250 0.750 0.750
Ni 4a 0.000 0.000 0.000
Ni has 8 Si at 2.33 Å.

The relaxation of Si2Ni on the coarser k-mesh, printed by the script:
step  energy/eV  volume/Å³  force/(eV/Å)  pressure/GPa  cycles
   1  -30.87808     39.064             0        -0.886      13
   2  -30.87868     38.817             0         0.254      11

VASP's OSZICAR for Si2Ni, on the final 11×11×11 k-mesh:
       N       E                     dE             d eps       ncg     rms          rms(c)
DAV:   1    -0.337597827285E+02   -0.33760E+02   -0.22921E+01  4608   0.174E+02    0.177E+01
DAV:   2    -0.415633194250E+02   -0.78035E+01   -0.15128E+02  4640   0.432E+02    0.254E+01
DAV:   3    -0.311045088532E+02    0.10459E+02   -0.35171E+01  4496   0.269E+02    0.501E+00
DAV:   4    -0.309014061890E+02    0.20310E+00   -0.10089E+00  5680   0.298E+01    0.221E+00
DAV:   5    -0.308950258536E+02    0.63803E-02   -0.18559E-02  5376   0.212E+00    0.191E+00
DAV:   6    -0.308663926231E+02    0.28633E-01   -0.10522E-01  5920   0.850E+00    0.438E-01
DAV:   7    -0.308659389725E+02    0.45365E-03   -0.18421E-02  5904   0.395E+00    0.201E-01
DAV:   8    -0.308656123706E+02    0.32660E-03   -0.11261E-03  5072   0.845E-01    0.900E-02
DAV:   9    -0.308655715804E+02    0.40790E-04   -0.38097E-04  5936   0.497E-01    0.866E-03
DAV:  10    -0.308655766459E+02   -0.50655E-05   -0.10824E-05  5408   0.647E-02    0.805E-03
DAV:  11    -0.308655737049E+02    0.29410E-05   -0.19104E-06  3744   0.398E-02    0.199E-03
DAV:  12    -0.308655726591E+02    0.10458E-05   -0.22229E-07  3728   0.102E-02    0.272E-04
DAV:  13    -0.308655726649E+02   -0.57680E-08   -0.73141E-08  3328   0.178E-03
   1 F= -.30865573E+02 E0= -.30863056E+02  d E =-.503241E-02
